# Searches of neighbouring compositions: Cs6SrCaEuHg2PbCl18

DFT here is VASP in r²SCAN+rVV10. “The potential” is a learned interatomic potential.

CsEu2Cl5, as DFT relaxed it:
P21/c; a 9.092, b 7.895, c 12.554, α 90.0, β 90.3, γ 90.0
Cs 4e 0.009 0.938 0.833
Eu 4e 0.499 0.470 0.678
Eu 4e 0.257 0.430 0.993
Cl 4e 0.285 0.313 0.216
Cl 4e 0.297 0.659 0.816
Cl 4e 0.542 0.336 0.902
Cl 4e 0.296 0.449 0.497
Cl 4e 0.964 0.326 0.929
Cs has 9 Cl at 3.32–3.77 Å; Eu has 7 or 8 Cl at 2.89–3.08 Å.

The relaxation of CsEu2Cl5 on the coarser k-mesh, printed by the script:
step   energy/eV  volume/Å³  force/(eV/Å)  pressure/GPa  cycles
   1  -618.05124    908.221        0.0541        -0.207      34
   2  -618.04339    890.175        0.0559         0.418      28
   3  -618.06299    901.145        0.0098         0.016      20

VASP's OSZICAR for CsEu2Cl5, on the final 3×3×2 k-mesh:
       N       E                     dE             d eps       ncg     rms          rms(c)
DAV:   1     0.392750787101E+04    0.39275E+04   -0.13406E+05  7616   0.163E+03
DAV:   2     0.429740729780E+03   -0.34978E+04   -0.30912E+04  8360   0.431E+02
DAV:   3    -0.530074786030E+03   -0.95982E+03   -0.88497E+03  9088   0.231E+02
DAV:   4    -0.655336330757E+03   -0.12526E+03   -0.12344E+03 11544   0.944E+01
DAV:   5    -0.659845883889E+03   -0.45096E+01   -0.44785E+01 12368   0.248E+01
DAV:   6    -0.660143108415E+03   -0.29722E+00   -0.29624E+00 14024   0.427E+00    0.996E+01
DAV:   7    -0.614936743282E+03    0.45206E+02   -0.30201E+01 10272   0.178E+01    0.651E+01
DAV:   8    -0.617697049256E+03   -0.27603E+01   -0.10457E+01 11456   0.973E+00    0.524E+01
DAV:   9    -0.617766305895E+03   -0.69257E-01   -0.23538E+00 12312   0.318E+00    0.496E+01
DAV:  10    -0.617629663497E+03    0.13664E+00   -0.73284E-01 13872   0.179E+00    0.418E+01
DAV:  11    -0.618011602191E+03   -0.38194E+00   -0.20150E+00 10456   0.436E+00    0.594E+01
DAV:  12    -0.618052137777E+03   -0.40536E-01   -0.64509E-01 12392   0.280E+00    0.115E+01
DAV:  13    -0.618085990465E+03   -0.33853E-01   -0.17569E-01 13032   0.121E+00    0.736E+00
DAV:  14    -0.618071373110E+03    0.14617E-01   -0.17584E-01 13608   0.139E+00    0.192E+00
DAV:  15    -0.618070138042E+03    0.12351E-02   -0.59593E-02 13960   0.734E-01    0.149E+00
DAV:  16    -0.618070867151E+03   -0.72911E-03   -0.26503E-02 14224   0.356E-01    0.878E-01
DAV:  17    -0.618072461326E+03   -0.15942E-02   -0.15773E-02 15008   0.239E-01    0.554E-01
DAV:  18    -0.618073544388E+03   -0.10831E-02   -0.98435E-03 14280   0.192E-01    0.671E-01
DAV:  19    -0.618074393796E+03   -0.84941E-03   -0.65408E-03 11864   0.138E-01    0.436E-01
DAV:  20    -0.618074816102E+03   -0.42231E-03   -0.43728E-03 13408   0.109E-01    0.266E-01
DAV:  21    -0.618075128324E+03   -0.31222E-03   -0.30245E-03 12960   0.821E-02    0.954E-02
DAV:  22    -0.618075335141E+03   -0.20682E-03   -0.20760E-03  9240   0.649E-02    0.402E-02
DAV:  23    -0.618075475927E+03   -0.14079E-03   -0.14477E-03  8200   0.507E-02    0.572E-02
DAV:  24    -0.618075571128E+03   -0.95201E-04   -0.10117E-03  7480   0.483E-02    0.262E-02
DAV:  25    -0.618075631425E+03   -0.60298E-04   -0.68988E-04  8032   0.367E-02    0.367E-02
DAV:  26    -0.618075680477E+03   -0.49052E-04   -0.49840E-04  6864   0.337E-02    0.148E-02
DAV:  27    -0.618075711294E+03   -0.30816E-04   -0.34638E-04  6320   0.257E-02    0.705E-03
DAV:  28    -0.618075734396E+03   -0.23103E-04   -0.24304E-04  5744   0.217E-02    0.552E-03
DAV:  29    -0.618075752673E+03   -0.18277E-04   -0.17496E-04  5592   0.187E-02    0.476E-03
DAV:  30    -0.618075764446E+03   -0.11773E-04   -0.12529E-04  5488   0.166E-02    0.432E-03
DAV:  31    -0.618075772023E+03   -0.75765E-05   -0.88935E-05  5416   0.144E-02
   1 F= -.61807577E+03 E0= -.61807577E+03  d E =-.895497E-17  mag=    56.0000

Cs2HgCl4, as DFT relaxed it:
C2/c; a 13.074, b 9.273, c 8.234, α 90.0, β 107.8, γ 90.0
Cs 8f 0.663 0.185 0.729
Hg 4e 0.500 0.655 0.750
Cl 8f 0.415 0.163 0.404
Cl 8f 0.848 0.976 0.048
Cs has 8 Cl at 3.46–3.66 Å; Hg has 4 Cl at 2.48–2.55 Å.

The relaxation of Cs2HgCl4 on the coarser k-mesh, printed by the script:
step   energy/eV  volume/Å³  force/(eV/Å)  pressure/GPa  cycles
   1  -272.30768    470.191        0.1981          0.68       9
   2  -272.30687    479.642        0.1937         0.368      12
   3  -272.33718    473.048        0.0344         0.083      12
   4  -272.33898    475.281        0.0138         0.042      11

VASP's OSZICAR for Cs2HgCl4, on the final 3×3×3 k-mesh:
       N       E                     dE             d eps       ncg     rms          rms(c)
DAV:   1    -0.272352688125E+03   -0.27235E+03   -0.31468E+00  2152   0.102E+01    0.344E+00
DAV:   2    -0.272341199904E+03    0.11488E-01   -0.13013E-01  2800   0.271E+00    0.226E+00
DAV:   3    -0.272339995585E+03    0.12043E-02   -0.50902E-02  2584   0.145E+00    0.681E-01
DAV:   4    -0.272339552187E+03    0.44340E-03   -0.68382E-03  2752   0.709E-01    0.539E-01
DAV:   5    -0.272339683371E+03   -0.13118E-03   -0.15069E-03  2624   0.203E-01    0.108E-01
DAV:   6    -0.272339659848E+03    0.23523E-04   -0.24389E-04  2544   0.147E-01    0.676E-02
DAV:   7    -0.272339681570E+03   -0.21721E-04   -0.64587E-05  1976   0.314E-02    0.337E-02
DAV:   8    -0.272339679740E+03    0.18296E-05   -0.51095E-06  1528   0.169E-02
   1 F= -.27233968E+03 E0= -.27233968E+03  d E =-.188897E-90

Cs3Hg2Cl7, as DFT relaxed it:
P1; a 7.540, b 11.963, c 14.139, α 85.2, β 74.7, γ 71.7
Cs 0.508 0.000 0.998
Cs 0.677 0.999 0.649
Cs 0.659 0.328 0.355
Cs 0.826 0.335 0.005
Cs 0.006 0.339 0.637
Cs 0.988 0.671 0.355
Cs 0.162 0.665 0.005
Cs 0.343 0.661 0.637
Cs 0.324 0.000 0.359
Hg 0.437 0.334 0.796
Hg 0.897 0.000 0.211
Hg 0.770 0.665 0.796
Hg 0.236 0.331 0.196
Hg 0.101 0.999 0.804
Hg 0.569 0.668 0.196
Cl 0.071 0.158 0.185
Cl 0.586 0.159 0.185
Cl 0.263 0.186 0.812
Cl 0.764 0.171 0.810
Cl 0.801 0.000 0.404
Cl 0.517 0.345 0.602
Cl 0.033 0.000 0.981
Cl 0.403 0.500 0.193
Cl 0.903 0.500 0.194
Cl 0.565 0.495 0.819
Cl 0.061 0.505 0.817
Cl 0.150 0.320 0.382
Cl 0.861 0.655 0.602
Cl 0.327 0.329 0.011
Cl 0.749 0.841 0.183
Cl 0.232 0.841 0.187
Cl 0.932 0.828 0.811
Cl 0.448 0.814 0.811
Cl 0.473 0.680 0.382
Cl 0.207 0.000 0.624
Cl 0.657 0.670 0.011
Cs has 9 or 12 Cl at 3.34–4.01 Å; Hg has 5 or 6 Cl at 2.43–2.94 Å.

The relaxation of Cs3Hg2Cl7 on the coarser k-mesh, printed by the script:
step   energy/eV  volume/Å³  force/(eV/Å)  pressure/GPa  cycles
   1   -707.4493   1164.033        0.2798         0.724       9
   2   -707.4397   1187.469        0.2745          0.37      11
   3  -707.55305   1170.633         0.095          0.12      14
   4  -707.55988   1169.886        0.0481         0.017      12
   5  -707.56558   1167.639        0.0232         0.048      12

VASP's OSZICAR for Cs3Hg2Cl7, on the final 4×2×2 k-mesh:
       N       E                     dE             d eps       ncg     rms          rms(c)
DAV:   1    -0.707541845642E+03   -0.70754E+03   -0.79730E+00  6072   0.110E+01    0.549E+00
DAV:   2    -0.707542528270E+03   -0.68263E-03   -0.36159E-01  7864   0.266E+00    0.377E+00
DAV:   3    -0.707543047870E+03   -0.51960E-03   -0.66510E-02  7480   0.102E+00    0.138E+00
DAV:   4    -0.707543874482E+03   -0.82661E-03   -0.83254E-03  8424   0.436E-01    0.597E-01
DAV:   5    -0.707544183387E+03   -0.30890E-03   -0.13014E-03  7592   0.115E-01    0.114E-01
DAV:   6    -0.707544176320E+03    0.70675E-05   -0.27212E-04  7184   0.120E-01    0.526E-02
DAV:   7    -0.707544205661E+03   -0.29341E-04   -0.61890E-05  5712   0.271E-02    0.346E-02
DAV:   8    -0.707544207183E+03   -0.15229E-05   -0.59698E-06  4000   0.185E-02
   1 F= -.70754421E+03 E0= -.70754421E+03  d E =-.662202E-65

Cs2EuCl5, as DFT relaxed it:
Pnma; a 13.499, b 9.106, c 8.369, α 90.0, β 90.0, γ 90.0
Cs 8d 0.168 0.510 0.430
Eu 4c 0.497 0.250 0.441
Cl 4c 0.323 0.250 0.599
Cl 8d 0.434 0.542 0.339
Cl 4c 0.487 0.250 0.111
Cl 4c 0.191 0.250 0.140
Cs has 9 Cl at 3.38–3.89 Å; Eu has 7 Cl at 2.70–2.92 Å.

The relaxation of Cs2EuCl5 on the coarser k-mesh, printed by the script:
step   energy/eV  volume/Å³  force/(eV/Å)  pressure/GPa  cycles
   1  -557.35893     1070.1        0.0981        -0.727      45
   2  -557.43553   1048.837        0.0808        -0.396      19
   3   -557.4754   1021.883        0.0339         0.174      29
   4   -557.4795   1026.653        0.0143         0.135      18
   5  -557.47885   1031.947        0.0031        -0.018      19
   6  -557.47998   1028.723        0.0029         0.021      16

VASP's OSZICAR for Cs2EuCl5, on the final 3×3×2 k-mesh:
       N       E                     dE             d eps       ncg     rms          rms(c)
DAV:   1     0.347120865612E+04    0.34712E+04   -0.11485E+05  6272   0.154E+03
DAV:   2     0.186568674384E+03   -0.32846E+04   -0.29987E+04  7328   0.436E+02
DAV:   3    -0.561334051202E+03   -0.74790E+03   -0.73144E+03  8408   0.221E+02
DAV:   4    -0.615277517401E+03   -0.53943E+02   -0.53352E+02  9640   0.660E+01
DAV:   5    -0.616706316833E+03   -0.14288E+01   -0.14208E+01 10256   0.141E+01
DAV:   6    -0.616840428533E+03   -0.13411E+00   -0.13398E+00 11592   0.251E+00    0.754E+01
DAV:   7    -0.554176829177E+03    0.62664E+02   -0.41641E+01  8792   0.251E+01    0.654E+01
DAV:   8    -0.557625332183E+03   -0.34485E+01   -0.73724E+00  9344   0.156E+01    0.714E+01
DAV:   9    -0.559155217150E+03   -0.15299E+01   -0.24065E+00  9984   0.120E+01    0.926E+01
DAV:  10    -0.563872382895E+03   -0.47172E+01   -0.46015E+00  9920   0.225E+01    0.809E+01
DAV:  11    -0.562123411177E+03    0.17490E+01   -0.39356E+00  9032   0.783E+00    0.599E+01
DAV:  12    -0.562524414213E+03   -0.40100E+00   -0.42828E-01  8488   0.241E+00    0.611E+01
DAV:  13    -0.557764473653E+03    0.47599E+01   -0.35807E+00  9792   0.172E+01    0.444E+01
DAV:  14    -0.557360909043E+03    0.40356E+00   -0.50571E+00  9752   0.225E+01    0.267E+01
DAV:  15    -0.558359273496E+03   -0.99836E+00   -0.41992E+00 10608   0.166E+01    0.238E+01
DAV:  16    -0.558008671010E+03    0.35060E+00   -0.22678E+00  8960   0.633E+00    0.154E+01
DAV:  17    -0.557698530128E+03    0.31014E+00   -0.68686E-01  9976   0.449E+00    0.111E+01
DAV:  18    -0.557671957581E+03    0.26573E-01   -0.17462E-01  9760   0.306E+00    0.881E+00
DAV:  19    -0.557533427187E+03    0.13853E+00   -0.21971E-01  9672   0.560E+00    0.768E+00
DAV:  20    -0.557555310126E+03   -0.21883E-01   -0.15876E-01  9832   0.157E+00    0.648E+00
DAV:  21    -0.557559640960E+03   -0.43308E-02   -0.25739E-02  9208   0.474E-01    0.628E+00
DAV:  22    -0.557557672267E+03    0.19687E-02   -0.35047E-03 12104   0.260E-01    0.623E+00
DAV:  23    -0.557563662454E+03   -0.59902E-02   -0.65068E-03  9728   0.845E-01    0.599E+00
DAV:  24    -0.557533566306E+03    0.30096E-01   -0.44443E-02  9656   0.225E+00    0.533E+00
DAV:  25    -0.557500720667E+03    0.32846E-01   -0.92453E-02 10360   0.218E+00    0.421E+00
DAV:  26    -0.557503101015E+03   -0.23803E-02   -0.33959E-02  9256   0.586E-01    0.394E+00
DAV:  27    -0.557498354263E+03    0.47468E-02   -0.37177E-03  9920   0.441E-01    0.355E+00
DAV:  28    -0.557489706266E+03    0.86480E-02   -0.11380E-02  9664   0.440E-01    0.301E+00
DAV:  29    -0.557488552463E+03    0.11538E-02   -0.12203E-02 10032   0.404E-01    0.258E+00
DAV:  30    -0.557489200739E+03   -0.64828E-03   -0.19801E-03 10448   0.293E-01    0.246E+00
DAV:  31    -0.557487425139E+03    0.17756E-02   -0.40147E-03  9016   0.282E-01    0.214E+00
DAV:  32    -0.557484980542E+03    0.24446E-02   -0.82048E-03 10056   0.333E-01    0.190E+00
DAV:  33    -0.557485284568E+03   -0.30403E-03   -0.29571E-03  9328   0.215E-01    0.149E+00
DAV:  34    -0.557484730893E+03    0.55368E-03   -0.23016E-03  9544   0.434E-01    0.127E+00
DAV:  35    -0.557484958135E+03   -0.22724E-03   -0.17159E-03 10112   0.133E-01    0.113E+00
DAV:  36    -0.557485111108E+03   -0.15297E-03   -0.20110E-04  9832   0.904E-02    0.111E+00
DAV:  37    -0.557485166237E+03   -0.55128E-04   -0.12804E-04  9376   0.100E-01    0.870E-01
DAV:  38    -0.557485223774E+03   -0.57537E-04   -0.13387E-04  8952   0.108E-01    0.739E-01
DAV:  39    -0.557485261885E+03   -0.38112E-04   -0.14370E-04  9024   0.683E-02    0.714E-01
DAV:  40    -0.557485263328E+03   -0.14429E-05   -0.19115E-05  5312   0.300E-02
   1 F= -.55748526E+03 E0= -.55748526E+03  d E =-.300676E-14  mag=    24.0371

Eu2Cl5, as DFT relaxed it:
C2/c; a 15.251, b 6.393, c 7.241, α 90.0, β 98.0, γ 90.0
Eu 8f 0.113 0.275 0.086
Cl 8f 0.414 0.625 0.067
Cl 8f 0.282 0.079 0.180
Cl 4e 0.000 0.575 0.250
Eu has 8 Cl at 2.78–3.18 Å.

The relaxation of Eu2Cl5 on the coarser k-mesh, printed by the script:
step   energy/eV  volume/Å³  force/(eV/Å)  pressure/GPa  cycles
   1  -250.99513    356.561        0.0677        -0.651      38
   2  -251.01392    349.475        0.0626         0.173      25
   3  -251.01936    349.541          0.01          0.01      20

VASP's OSZICAR for Eu2Cl5, on the final 6×5×5 k-mesh:
       N       E                     dE             d eps       ncg     rms          rms(c)
DAV:   1     0.167056950564E+04    0.16706E+04   -0.62363E+04 32884   0.170E+03
DAV:   2     0.174195047840E+03   -0.14964E+04   -0.13255E+04 34776   0.422E+02
DAV:   3    -0.220952326096E+03   -0.39515E+03   -0.35634E+03 37700   0.215E+02
DAV:   4    -0.266091277966E+03   -0.45139E+02   -0.44171E+02 48864   0.837E+01
DAV:   5    -0.267861870714E+03   -0.17706E+01   -0.17549E+01 55096   0.200E+01
DAV:   6    -0.267968299875E+03   -0.10643E+00   -0.10620E+00 63296   0.311E+00    0.711E+01
DAV:   7    -0.247294579888E+03    0.20674E+02   -0.23633E+01 43676   0.262E+01    0.537E+01
DAV:   8    -0.250956617851E+03   -0.36620E+01   -0.27678E+00 51456   0.743E+00    0.438E+01
DAV:   9    -0.250942482032E+03    0.14136E-01   -0.98281E-01 51096   0.549E+00    0.298E+01
DAV:  10    -0.250815175855E+03    0.12731E+00   -0.34002E-01 48912   0.298E+00    0.201E+01
DAV:  11    -0.251075765197E+03   -0.26059E+00   -0.33608E-01 49736   0.371E+00    0.635E+00
DAV:  12    -0.251079025250E+03   -0.32601E-02   -0.75552E-02 53056   0.195E+00    0.287E+00
DAV:  13    -0.251086626404E+03   -0.76012E-02   -0.23995E-02 62800   0.898E-01    0.215E+00
DAV:  14    -0.251078114299E+03    0.85121E-02   -0.15586E-02 55672   0.134E+00    0.193E+00
DAV:  15    -0.251045673287E+03    0.32441E-01   -0.37505E-02 51440   0.270E+00    0.120E+00
DAV:  16    -0.251061084441E+03   -0.15411E-01   -0.15151E-02 53120   0.126E+00    0.107E+00
DAV:  17    -0.251063461175E+03   -0.23767E-02   -0.32759E-03 59056   0.308E-01    0.893E-01
DAV:  18    -0.251067463356E+03   -0.40022E-02   -0.11141E-03 55064   0.463E-01    0.661E-01
DAV:  19    -0.251070627847E+03   -0.31645E-02   -0.33926E-03 51400   0.884E-01    0.302E-01
DAV:  20    -0.251071261911E+03   -0.63406E-03   -0.20147E-03 53544   0.405E-01    0.268E-01
DAV:  21    -0.251071394448E+03   -0.13254E-03   -0.27517E-04 53032   0.119E-01    0.188E-01
DAV:  22    -0.251071470048E+03   -0.75600E-04   -0.97512E-05 49328   0.134E-01    0.833E-02
DAV:  23    -0.251071495439E+03   -0.25391E-04   -0.69766E-05 47640   0.736E-02    0.103E-01
DAV:  24    -0.251071495565E+03   -0.12610E-06   -0.23698E-05 38504   0.645E-02
   1 F= -.25107150E+03 E0= -.25101930E+03  d E =-.104396E+00  mag=    26.0000

EuCl2, as DFT relaxed it:
Pnma; a 7.447, b 4.438, c 8.902, α 90.0, β 90.0, γ 90.0
Eu 4c 0.249 0.250 0.882
Cl 4c 0.025 0.250 0.166
Cl 4c 0.357 0.750 0.071
Eu has 9 Cl at 2.88–3.38 Å.

The relaxation of EuCl2 on the coarser k-mesh, printed by the script:
step   energy/eV  volume/Å³  force/(eV/Å)  pressure/GPa  cycles
   1  -235.41478      300.9        0.0279        -0.931      24
   2  -235.43898     294.92        0.0362         -0.24      28
   3  -235.44093    291.997        0.0141         0.173      18
   4  -235.44208    293.144        0.0037         0.103      15
   5  -235.44162    294.172        0.0049        -0.005      16

VASP's OSZICAR for EuCl2, on the final 5×3×3 k-mesh:
       N       E                     dE             d eps       ncg     rms          rms(c)
DAV:   1     0.148400294002E+04    0.14840E+04   -0.56706E+04  4828   0.174E+03
DAV:   2     0.152967567256E+03   -0.13310E+04   -0.11830E+04  4944   0.417E+02
DAV:   3    -0.204810742795E+03   -0.35778E+03   -0.31700E+03  5420   0.213E+02
DAV:   4    -0.246192605184E+03   -0.41382E+02   -0.40617E+02  7176   0.857E+01
DAV:   5    -0.247774001560E+03   -0.15814E+01   -0.15695E+01  8080   0.199E+01
DAV:   6    -0.247873034802E+03   -0.99033E-01   -0.98788E-01  9408   0.314E+00    0.697E+01
DAV:   7    -0.233461620755E+03    0.14411E+02   -0.13420E+01  6860   0.193E+01    0.445E+01
DAV:   8    -0.235254098834E+03   -0.17925E+01   -0.45602E+00  7320   0.104E+01    0.372E+01
DAV:   9    -0.235289766130E+03   -0.35667E-01   -0.12492E+00  8208   0.320E+00    0.356E+01
DAV:  10    -0.235263008011E+03    0.26758E-01   -0.27304E-01  8128   0.157E+00    0.293E+01
DAV:  11    -0.235392921554E+03   -0.12991E+00   -0.69629E-01  6696   0.422E+00    0.394E+01
DAV:  12    -0.235434582896E+03   -0.41661E-01   -0.23661E-01  7664   0.279E+00    0.117E+01
DAV:  13    -0.235449112219E+03   -0.14529E-01   -0.55232E-02  7648   0.100E+00    0.572E+00
DAV:  14    -0.235439985377E+03    0.91268E-02   -0.66896E-02  7904   0.136E+00    0.152E+00
DAV:  15    -0.235441517092E+03   -0.15317E-02   -0.93768E-03  9048   0.332E-01    0.818E-01
DAV:  16    -0.235441746066E+03   -0.22897E-03   -0.30037E-03  8768   0.168E-01    0.574E-01
DAV:  17    -0.235441846881E+03   -0.10082E-03   -0.13779E-03  8640   0.887E-02    0.257E-01
DAV:  18    -0.235441932579E+03   -0.85698E-04   -0.63429E-04  8152   0.536E-02    0.153E-01
DAV:  19    -0.235441986069E+03   -0.53490E-04   -0.31143E-04  6624   0.390E-02    0.543E-02
DAV:  20    -0.235442000799E+03   -0.14730E-04   -0.16481E-04  7152   0.335E-02    0.209E-02
DAV:  21    -0.235442007475E+03   -0.66758E-05   -0.79732E-05  4492   0.186E-02    0.181E-02
DAV:  22    -0.235442010694E+03   -0.32187E-05   -0.39850E-05  3448   0.134E-02    0.113E-02
DAV:  23    -0.235442012081E+03   -0.13869E-05   -0.20525E-05  3060   0.991E-03
   1 F= -.23544201E+03 E0= -.23544201E+03  d E =-.616185E-29  mag=    28.0000

Cs3HgCl5, as DFT relaxed it:
I4/mcm; a 9.036, b 9.036, c 15.178, α 90.0, β 90.0, γ 90.0
Cs 8h 0.846 0.654 0.500
Cs 4a 0.500 0.500 0.250
Hg 4b 0.500 0.000 0.250
Cl 16l 0.656 0.156 0.151
Cl 4c 0.500 0.500 0.500
Cs has 8 or 10 Cl at 3.34–3.79 Å; Hg has 4 Cl at 2.49 Å.

The relaxation of Cs3HgCl5 on the coarser k-mesh, printed by the script:
step   energy/eV  volume/Å³  force/(eV/Å)  pressure/GPa  cycles
   1  -345.55144    647.457        0.0394        -0.531       9
   2  -345.58793    634.589        0.0384        -0.276      11
   3  -345.61975    622.887        0.0061         0.005      11
   4  -345.62112    620.809        0.0062        -0.018       9
   5  -345.62006     617.56        0.0059         0.135      13
   6  -345.62092    619.706        0.0027         0.075      12

VASP's OSZICAR for Cs3HgCl5, on the final 3×3×3 k-mesh:
       N       E                     dE             d eps       ncg     rms          rms(c)
DAV:   1    -0.345655620405E+03   -0.34566E+03   -0.44822E+00  1704   0.112E+01    0.463E+00
DAV:   2    -0.345623000653E+03    0.32620E-01   -0.18570E-01  2104   0.376E+00    0.295E+00
DAV:   3    -0.345622938784E+03    0.61869E-04   -0.11056E-01  1976   0.201E+00    0.103E+00
DAV:   4    -0.345621084843E+03    0.18539E-02   -0.15595E-02  2000   0.998E-01    0.786E-01
DAV:   5    -0.345621387634E+03   -0.30279E-03   -0.49016E-03  2000   0.374E-01    0.268E-01
DAV:   6    -0.345621274664E+03    0.11297E-03   -0.63827E-04  2024   0.224E-01    0.132E-01
DAV:   7    -0.345621299344E+03   -0.24680E-04   -0.19955E-04  1920   0.627E-02    0.140E-01
DAV:   8    -0.345621301115E+03   -0.17712E-05   -0.10633E-05  1160   0.281E-02
   1 F= -.34562130E+03 E0= -.34562130E+03  d E =-.728555E-12

EuCl3, as DFT relaxed it:
Pm; a 7.340, b 4.189, c 7.383, α 90.0, β 119.4, γ 90.0
Eu 1a 0.333 0.000 0.665
Eu 1b 0.669 0.500 0.330
Cl 1a 0.694 0.000 0.611
Cl 1a 0.390 0.000 0.090
Cl 1b 0.083 0.500 0.700
Cl 1b 0.302 0.500 0.388
Cl 1b 0.611 0.500 0.915
Cl 1a 0.918 0.000 0.301
Eu has 9 Cl at 2.86–2.95 Å.

The relaxation of EuCl3 on the coarser k-mesh, printed by the script:
step   energy/eV  volume/Å³  force/(eV/Å)  pressure/GPa  cycles
   1  -131.17022    201.583        0.0484        -0.925      32
   2   -131.1819    197.575        0.0456         0.057      25
   3  -131.18274    197.692        0.0106        -0.086      19

VASP's OSZICAR for EuCl3, on the final 6×4×4 k-mesh:
       N       E                     dE             d eps       ncg     rms          rms(c)
DAV:   1    -0.131183276650E+03   -0.13118E+03   -0.21733E-04 15840   0.993E-02    0.547E-02
DAV:   2    -0.131183273791E+03    0.28596E-05   -0.32906E-05 13222   0.559E-02    0.351E-02
DAV:   3    -0.131183273636E+03    0.15415E-06   -0.12691E-05 10352   0.351E-02    0.201E-02
DAV:   4    -0.131183274156E+03   -0.51997E-06   -0.29767E-06  8514   0.170E-02    0.160E-02
DAV:   5    -0.131183274502E+03   -0.34544E-06   -0.74137E-07  6136   0.743E-03
   1 F= -.13118327E+03 E0= -.13118325E+03  d E =-.448435E-04  mag=    12.0000

CsSrCl3, as DFT relaxed it:
Pnma; a 7.955, b 11.181, c 7.800, α 90.0, β 90.0, γ 90.0
Cs 4c 0.452 0.250 0.011
Sr 4a 0.000 0.000 0.000
Cl 8d 0.207 0.036 0.295
Cl 4c 0.513 0.250 0.568
Cs has 8 Cl at 3.49–3.83 Å; Sr has 6 Cl at 2.85–2.86 Å.

The relaxation of CsSrCl3 on the coarser k-mesh, printed by the script:
step   energy/eV  volume/Å³  force/(eV/Å)  pressure/GPa  cycles
   1  -305.59326    715.488        0.0241        -0.622       9
   2  -305.63536    701.274        0.0239        -0.184      12
   3  -305.64276    693.771        0.0101         0.058      13

VASP's OSZICAR for CsSrCl3, on the final 3×3×2 k-mesh:
       N       E                     dE             d eps       ncg     rms          rms(c)
DAV:   1    -0.305695541681E+03   -0.30570E+03   -0.45657E+00  1772   0.840E+00    0.243E+01
DAV:   2    -0.305662263852E+03    0.33278E-01   -0.19682E-01  2320   0.209E+00    0.130E+01
DAV:   3    -0.305648177874E+03    0.14086E-01   -0.16361E-01  1980   0.127E+00    0.144E+00
DAV:   4    -0.305646595406E+03    0.15825E-02   -0.21202E-02  2176   0.510E-01    0.130E+00
DAV:   5    -0.305646880391E+03   -0.28499E-03   -0.15832E-03  2320   0.137E-01    0.142E-01
DAV:   6    -0.305646891516E+03   -0.11125E-04   -0.97043E-05  2264   0.390E-02    0.195E-01
DAV:   7    -0.305646913454E+03   -0.21938E-04   -0.26433E-05  1916   0.182E-02    0.160E-02
DAV:   8    -0.305646909203E+03    0.42512E-05   -0.24611E-06  1192   0.580E-03
   1 F= -.30564691E+03 E0= -.30564691E+03  d E =-.468570E-28

CsCl, as DFT relaxed it:
Pm-3m; a 4.085, b 4.085, c 4.085, α 90.0, β 90.0, γ 90.0
Cs 1a 0.000 0.000 0.000
Cl 1b 0.500 0.500 0.500
Cs has 8 Cl at 3.54 Å.

The relaxation of CsCl on the coarser k-mesh, printed by the script:
step  energy/eV  volume/Å³  force/(eV/Å)  pressure/GPa  cycles
   1  -36.63282     71.138             0        -0.738       6
   2  -36.63814     69.725             0        -0.378      11
   3  -36.64001     68.144             0         0.084      11

VASP's OSZICAR for CsCl, on the final 6×6×6 k-mesh:
       N       E                     dE             d eps       ncg     rms          rms(c)
DAV:   1    -0.366392845133E+02   -0.36639E+02   -0.39684E-01  1312   0.259E+00    0.147E+00
DAV:   2    -0.366399583766E+02   -0.67386E-03   -0.67463E-03  1824   0.420E-01    0.980E-01
DAV:   3    -0.366402564879E+02   -0.29811E-03   -0.11122E-03  1552   0.120E-01    0.171E-01
DAV:   4    -0.366402760508E+02   -0.19563E-04   -0.61549E-05  1472   0.338E-02    0.844E-02
DAV:   5    -0.366402853504E+02   -0.92996E-05   -0.81072E-06  1776   0.110E-02    0.195E-02
DAV:   6    -0.366402859172E+02   -0.56683E-06   -0.98026E-07  1504   0.319E-03
   1 F= -.36640286E+02 E0= -.36640286E+02  d E =-.365901E-19

CsEu2Cl7, as DFT relaxed it:
Pnma; a 12.822, b 7.048, c 13.045, α 90.0, β 90.0, γ 90.0
Cs 4c 0.051 0.250 0.805
Eu 4c 0.238 0.250 0.458
Eu 4c 0.252 0.250 0.159
Cl 8d 0.171 0.006 0.306
Cl 8d 0.115 0.008 0.575
Cl 8d 0.128 0.009 0.041
Cl 4c 0.402 0.250 0.312
Cs has 12 Cl at 3.55–3.99 Å; Eu has 7 Cl at 2.72–2.83 Å.

The relaxation of CsEu2Cl7 on the coarser k-mesh, printed by the script:
step   energy/eV  volume/Å³  force/(eV/Å)  pressure/GPa  cycles
   1  -672.54665   1298.072        0.0561        -1.052       5
   2  -672.67097   1278.791        0.0586        -0.933      21
   3  -672.78342   1259.663        0.0529        -0.815      23
   4  -672.88855   1239.343        0.0448        -0.676      21
   5  -672.97264   1218.953         0.034        -0.488      22
   6  -672.97239   1218.953        0.0344        -0.482       5
   7  -673.02077   1200.263        0.0317        -0.292      20
   8  -673.05535   1170.155        0.0136         0.127      20
   9   -673.0576   1173.515         0.011         0.091      16
  10  -673.05793   1178.773        0.0069         0.021      17

VASP's OSZICAR for CsEu2Cl7, on the final 4×2×2 k-mesh:
       N       E                     dE             d eps       ncg     rms          rms(c)
DAV:   1     0.448728013749E+04    0.44873E+04   -0.15755E+05 13680   0.152E+03
DAV:   2     0.388871617369E+03   -0.40984E+04   -0.36032E+04 15330   0.402E+02
DAV:   3    -0.626558894532E+03   -0.10154E+04   -0.96756E+03 16335   0.207E+02
DAV:   4    -0.736143071169E+03   -0.10958E+03   -0.10772E+03 20940   0.771E+01
DAV:   5    -0.739385494315E+03   -0.32424E+01   -0.32172E+01 22500   0.181E+01
DAV:   6    -0.739623318783E+03   -0.23782E+00   -0.23753E+00 25665   0.299E+00    0.112E+02
DAV:   7    -0.666973221073E+03    0.72650E+02   -0.71715E+01 19740   0.343E+01    0.100E+02
DAV:   8    -0.677852925011E+03   -0.10880E+02   -0.31682E+01 19890   0.428E+01    0.106E+02
DAV:   9    -0.675801475598E+03    0.20514E+01   -0.71419E+00 21435   0.128E+01    0.105E+02
DAV:  10    -0.681984530204E+03   -0.61831E+01   -0.47614E+00 20445   0.189E+01    0.134E+02
DAV:  11    -0.678097286798E+03    0.38872E+01   -0.74583E+00 21285   0.194E+01    0.971E+01
DAV:  12    -0.672782862218E+03    0.53144E+01   -0.52433E+00 21240   0.222E+01    0.626E+01
DAV:  13    -0.672179227447E+03    0.60363E+00   -0.78734E+00 21765   0.267E+01    0.362E+01
DAV:  14    -0.673003127945E+03   -0.82390E+00   -0.30925E+00 20670   0.813E+00    0.161E+01
DAV:  15    -0.673712012368E+03   -0.70888E+00   -0.45310E+00 20955   0.139E+01    0.261E+01
DAV:  16    -0.672987862808E+03    0.72415E+00   -0.17446E+00 20865   0.100E+01    0.143E+01
DAV:  17    -0.672926935575E+03    0.60927E-01   -0.54089E-01 20955   0.585E+00    0.604E+00
DAV:  18    -0.672968819108E+03   -0.41884E-01   -0.16402E-01 22500   0.247E+00    0.459E+00
DAV:  19    -0.672959885914E+03    0.89332E-02   -0.35620E-02 22575   0.913E-01    0.519E+00
DAV:  20    -0.672989593188E+03   -0.29707E-01   -0.12592E-02 21150   0.708E-01    0.463E+00
DAV:  21    -0.673039222837E+03   -0.49630E-01   -0.24367E-02 20970   0.167E+00    0.379E+00
DAV:  22    -0.673052257675E+03   -0.13035E-01   -0.13646E-02 22875   0.738E-01    0.297E+00
DAV:  23    -0.673051849299E+03    0.40838E-03   -0.52299E-03 22200   0.721E-01    0.253E+00
DAV:  24    -0.673041010285E+03    0.10839E-01   -0.26456E-02 21360   0.239E+00    0.161E+00
DAV:  25    -0.673043385345E+03   -0.23751E-02   -0.25175E-02 22005   0.983E-01    0.295E+00
DAV:  26    -0.673042933724E+03    0.45162E-03   -0.30345E-03 22215   0.452E-01    0.303E+00
DAV:  27    -0.673042924794E+03    0.89295E-05   -0.10886E-03 24150   0.235E-01    0.253E+00
DAV:  28    -0.673045730399E+03   -0.28056E-02   -0.12599E-03 21075   0.399E-01    0.174E+00
DAV:  29    -0.673049020345E+03   -0.32899E-02   -0.27216E-03 21990   0.683E-01    0.114E+00
DAV:  30    -0.673051635006E+03   -0.26147E-02   -0.23870E-03 22020   0.403E-01    0.107E+00
DAV:  31    -0.673051052224E+03    0.58278E-03   -0.75537E-04 20925   0.304E-01    0.982E-01
DAV:  32    -0.673050469652E+03    0.58257E-03   -0.86286E-04 21285   0.323E-01    0.781E-01
DAV:  33    -0.673050569615E+03   -0.99963E-04   -0.10983E-03 22605   0.371E-01    0.305E-01
DAV:  34    -0.673051017568E+03   -0.44795E-03   -0.60525E-04 21630   0.186E-01    0.323E-01
DAV:  35    -0.673051355954E+03   -0.33839E-03   -0.12427E-04 19320   0.970E-02    0.306E-01
DAV:  36    -0.673051782798E+03   -0.42684E-03   -0.99273E-05 19350   0.130E-01    0.238E-01
DAV:  37    -0.673052057906E+03   -0.27511E-03   -0.18187E-04 20115   0.172E-01    0.222E-01
DAV:  38    -0.673052323910E+03   -0.26600E-03   -0.16201E-04 18600   0.150E-01    0.210E-01
DAV:  39    -0.673052454862E+03   -0.13095E-03   -0.84151E-05 17430   0.852E-02    0.173E-01
DAV:  40    -0.673052496895E+03   -0.42033E-04   -0.35452E-05 14700   0.571E-02    0.164E-01
DAV:  41    -0.673052540879E+03   -0.43983E-04   -0.14273E-05  9780   0.501E-02    0.184E-01
DAV:  42    -0.673052551492E+03   -0.10613E-04   -0.70608E-05 17880   0.110E-01
   1 F= -.67305255E+03 E0= -.67305255E+03  d E =-.385080E-10  mag=    47.9986

CsCaCl3, as DFT relaxed it:
Cm; a 7.587, b 7.585, c 5.364, α 90.0, β 90.0, γ 90.0
Cs 2a 0.000 0.000 0.014
Ca 2a 0.500 0.000 0.512
Cl 4b 0.250 0.750 0.512
Cl 2a 0.501 0.000 0.012
Cs has 12 Cl at 3.78–3.80 Å; Ca has 6 Cl at 2.68 Å.

The relaxation of CsCaCl3 on the coarser k-mesh, printed by the script:
step  energy/eV  volume/Å³  force/(eV/Å)  pressure/GPa  cycles
   1  -68.52653    158.391        0.0266        -0.649       8
   2   -68.5351    155.245         0.027        -0.096      11
   3  -68.53662    154.355         0.009         0.069      11

VASP's OSZICAR for CsCaCl3, on the final 5×5×5 k-mesh:
       N       E                     dE             d eps       ncg     rms          rms(c)
DAV:   1    -0.685722292385E+02   -0.68572E+02   -0.15323E+00  2778   0.700E+00    0.231E+00
DAV:   2    -0.685431822007E+02    0.29047E-01   -0.75774E-02  4232   0.237E+00    0.173E+00
DAV:   3    -0.685397892476E+02    0.33930E-02   -0.32607E-02  3428   0.701E-01    0.412E-01
DAV:   4    -0.685395984057E+02    0.19084E-03   -0.24086E-03  4272   0.314E-01    0.299E-01
DAV:   5    -0.685396124638E+02   -0.14058E-04   -0.24323E-04  4346   0.889E-02    0.145E-01
DAV:   6    -0.685395900261E+02    0.22438E-04   -0.77855E-05  3808   0.470E-02    0.250E-02
DAV:   7    -0.685395908222E+02   -0.79613E-06   -0.52348E-06  3706   0.143E-02
   1 F= -.68539591E+02 E0= -.68539591E+02  d E =-.869928E-15

The lowest states of the two searches for CsEu2Cl5, in the potential:
group    atoms  Å³/atom  meV/atom
P21/c       32    28.38       0.0
Pnma        32    30.32      17.3
P1          32    28.36      20.2
P1          32    28.35      20.2
P212121     32    27.88      22.8
I4/mcm      16    29.10      22.9
I4/mcm      16    29.10      22.9
Immm         8    30.06      24.1
Immm         8    30.06      24.1
P1          32    28.53      25.5
Pmc21       32    28.46      25.7
Pnma        32    30.57      26.6

The lowest of them:
P21/c; a 9.103, b 7.897, c 12.635, α 90.0, β 90.3, γ 90.0
Cs 4e 0.010 0.439 0.334
Eu 4e 0.499 0.972 0.177
Eu 4e 0.257 0.933 0.494
Cl 4e 0.284 0.813 0.716
Cl 4e 0.297 0.162 0.316
Cl 4e 0.540 0.838 0.400
Cl 4e 0.296 0.947 0.997
Cl 4e 0.965 0.827 0.428
Cs has 9 Cl at 3.31–3.79 Å; Eu has 7 or 8 Cl at 2.90–3.08 Å.

The lowest states of the two searches for CsEu2Cl6, in the potential:
group  atoms  Å³/atom  meV/atom
P-1       36    27.03       0.0
P-1       36    27.22       2.1
P1        54    26.86       4.5
P1        54    26.88       6.5
P1        27    26.63       7.0
P1        27    26.63       7.0
P1        18    26.70      10.2
P1        18    26.70      10.2
P1        18    26.45      10.7
P1        36    26.95      11.5
P1        18    26.91      11.9
P1        27    26.49      12.0

The lowest of them:
P-1; a 8.104, b 8.387, c 14.346, α 93.7, β 90.1, γ 90.1
Cs 2i 0.876 0.210 0.749
Cs 2i 0.378 0.201 0.737
Eu 2i 0.376 0.702 0.606
Eu 2i 0.125 0.308 0.389
Eu 2i 0.875 0.270 0.077
Eu 2i 0.623 0.727 0.938
Cl 2i 0.849 0.837 0.812
Cl 2i 0.401 0.834 0.811
Cl 2i 0.895 0.065 0.372
Cl 2i 0.352 0.059 0.385
Cl 2i 0.896 0.352 0.535
Cl 2i 0.355 0.363 0.533
Cl 2i 0.637 0.533 0.701
Cl 2i 0.114 0.553 0.717
Cl 2i 0.392 0.483 0.906
Cl 2i 0.858 0.492 0.917
Cl 2i 0.384 0.860 0.055
Cl 2i 0.863 0.862 0.057
Cs has 9 Cl at 3.27–3.67 Å; Eu has 7 to 9 Cl at 2.73–3.42 Å.

The lowest states of the two searches for Eu2Cl5, in the potential:
group    atoms  Å³/atom  meV/atom
P-1         14    24.83       0.0
P-1         14    24.82       0.0
P21         28    24.98       4.5
P212121     28    27.39       4.7
P1          14    26.66       5.1
P1          14    26.66       5.1
P-1         14    24.05       5.5
P-1         14    24.05       5.5
P-1         28    24.48       7.3
P1          28    24.91       7.3
Cc          14    24.07       9.2
P21/m       28    25.36      12.6

The lowest of them:
P-1; a 6.372, b 7.287, c 8.165, α 82.3, β 67.8, γ 89.1
Eu 2i 0.337 0.089 0.271
Eu 2i 0.112 0.419 0.723
Cl 2i 0.140 0.307 0.067
Cl 2i 0.448 0.425 0.326
Cl 2i 0.307 0.828 0.062
Cl 2i 0.304 0.066 0.673
Cl 2i 0.923 0.227 0.504
Eu has 8 Cl at 2.70–3.19 Å.

The lowest states of the two searches for Eu3Cl7, in the potential:
group  atoms  Å³/atom  meV/atom
P1        20    25.74       0.0
P1        20    25.74       0.0
P1        20    25.67       6.3
P1        20    25.70       7.7
Cmc21     20    24.98       8.4
Cmc21     20    24.98       8.4
P21       20    26.04       9.0
P21       20    26.04       9.0
P1        20    25.52       9.7
P1        20    25.53       9.7
P1        20    25.79       9.9
P1        20    25.25      11.5

The lowest of them:
P1; a 6.619, b 7.198, c 11.382, α 82.0, β 73.6, γ 89.6
Eu 0.445 0.820 0.182
Eu 0.552 0.181 0.822
Eu 0.118 0.679 0.808
Eu 0.879 0.317 0.199
Eu 0.741 0.849 0.502
Eu 0.257 0.349 0.500
Cl 0.317 0.862 0.966
Cl 0.688 0.118 0.034
Cl 0.143 0.723 0.517
Cl 0.862 0.234 0.474
Cl 0.765 0.626 0.036
Cl 0.228 0.353 0.965
Cl 0.634 0.600 0.344
Cl 0.359 0.031 0.665
Cl 0.493 0.507 0.665
Cl 0.504 0.072 0.340
Cl 0.240 0.483 0.242
Cl 0.790 0.890 0.745
Cl 0.939 0.354 0.747
Cl 0.046 0.951 0.247
Eu has 7 or 8 Cl at 2.69–3.23 Å.

The lowest states of the two searches for Sr2EuCl7, in the potential:
group  atoms  Å³/atom  meV/atom
P1        20    26.06       0.0
P1        20    26.06       0.0
P1        20    25.99       2.5
P1        20    25.99       2.5
P1        20    25.95       5.1
P1        20    25.96       5.1
Cmc21     20    25.21       5.3
Cmc21     20    25.22       5.3
P21       20    26.31       5.9
P21       20    26.31       5.9
P1        20    26.01       7.3
P1        20    26.00       7.3

The lowest of them:
P1; a 6.631, b 7.226, c 11.449, α 82.0, β 73.7, γ 89.5
Sr 0.455 0.042 0.548
Sr 0.692 0.404 0.158
Sr 0.317 0.571 0.853
Sr 0.831 0.071 0.849
Eu 0.021 0.545 0.531
Eu 0.127 0.907 0.172
Cl 0.435 0.958 0.822
Cl 0.080 0.795 0.688
Cl 0.626 0.676 0.596
Cl 0.719 0.447 0.870
Cl 0.816 0.212 0.590
Cl 0.807 0.077 0.314
Cl 0.509 0.078 0.100
Cl 0.338 0.353 0.387
Cl 0.934 0.758 0.018
Cl 0.067 0.228 0.016
Cl 0.261 0.842 0.383
Cl 0.208 0.326 0.692
Cl 0.894 0.590 0.316
Cl 0.363 0.619 0.096
Sr has 8 Cl at 2.84–3.23 Å; Eu has 7 Cl at 2.68–2.82 Å.

The lowest states of the two searches for Cs3EuCl6, in the potential:
group  atoms  Å³/atom  meV/atom
P42/m     20    33.35       0.0
P42/m     20    33.36       0.0
P-1       40    34.58       0.4
P-1       40    34.57       0.4
C2/c      40    34.59       0.7
C2/c      40    34.60       0.7
P21/c     40    34.79       1.7
P21/c     40    34.78       1.7
P-1       40    35.09       5.9
P-1       40    35.16       6.4
P-1       60    35.42       8.8
P-1       60    35.22      10.3

The lowest of them:
P42/m; a 9.313, b 9.313, c 7.691, α 90.0, β 90.0, γ 90.0
Cs 4j 0.764 0.414 0.000
Cs 2a 0.000 0.000 0.000
Eu 2d 0.000 0.500 0.500
Cl 8k 0.695 0.063 0.245
Cl 4j 0.724 0.426 0.500
Cs has 8 or 10 Cl at 3.39–3.86 Å; Eu has 6 Cl at 2.66–2.68 Å.

The lowest states of the two searches for Cs2EuCl5, in the potential:
group  atoms  Å³/atom  meV/atom
Pnma      32    31.63       0.0
Pnma      32    31.61       0.0
Cmc21     32    31.63       1.1
Pnma      32    31.67       2.0
Pnma      32    31.66       2.0
C2/m      16    33.11       7.1
C2/m      16    33.11       7.1
P21/m     32    33.25      10.5
P1        64    32.50      16.9
Pm        32    31.96      18.1
Pm        32    31.97      18.2
Cmcm      16    33.54      24.2

The lowest of them:
Pnma; a 13.431, b 8.934, c 8.434, α 90.0, β 90.0, γ 90.0
Cs 8d 0.669 0.011 0.571
Eu 4c 0.495 0.750 0.935
Cl 8d 0.562 0.545 0.161
Cl 4c 0.676 0.250 0.904
Cl 4c 0.485 0.750 0.613
Cl 4c 0.690 0.750 0.859
Cs has 9 Cl at 3.36–3.85 Å; Eu has 7 Cl at 2.68–2.86 Å.

The lowest states of the two searches for Cs2HgCl4, in the potential:
group  atoms  Å³/atom  meV/atom
C2/c      14    33.59       0.0
C2/c      14    33.58       0.0
P21/c     28    34.08       4.1
P21/c     28    34.08       4.1
P-1       28    34.08       4.1
P21/c     28    34.05       4.2
P-1       28    33.78       4.9
P-1       28    33.76       4.9
P21/c     28    34.03       5.0
P21/c     28    34.04       5.0
P-1       28    33.90       5.0
P1        28    33.91       5.0

The lowest of them:
C2/c; a 13.063, b 9.120, c 8.316, α 90.0, β 108.3, γ 90.0
Cs 8f 0.665 0.185 0.733
Hg 4e 0.500 0.660 0.750
Cl 8f 0.418 0.164 0.410
Cl 8f 0.847 0.971 0.053
Cs has 8 Cl at 3.46–3.63 Å; Hg has 4 Cl at 2.46–2.52 Å.

The lowest states of the two searches for Cs3Hg2Cl7, in the potential:
group  atoms  Å³/atom  meV/atom
P1        36    32.33       0.0
Cmcm      24    32.02       0.1
Cmcm      24    32.02       0.1
C2/m      24    32.01       0.5
C2/m      24    32.02       0.5
P1        24    33.08       3.4
P1        24    33.27       4.8
P-1       24    32.60       5.3
P-1       24    32.60       5.4
P1        24    33.21       6.1
P-1       48    32.41       6.5
P1        36    33.04       6.7

The lowest of them:
P1; a 7.524, b 12.037, c 14.030, α 85.2, β 74.5, γ 71.9
Cs 0.490 0.000 0.000
Cs 0.323 0.999 0.349
Cs 0.016 0.321 0.647
Cs 0.841 0.336 0.992
Cs 0.654 0.342 0.364
Cs 0.338 0.679 0.647
Cs 0.179 0.663 0.991
Cs 0.996 0.658 0.364
Cs 0.675 0.000 0.645
Hg 0.225 0.334 0.209
Hg 0.106 0.000 0.787
Hg 0.559 0.666 0.208
Hg 0.435 0.332 0.802
Hg 0.900 0.000 0.199
Hg 0.767 0.667 0.802
Cl 0.769 0.156 0.816
Cl 0.249 0.154 0.819
Cl 0.541 0.193 0.189
Cl 0.060 0.172 0.193
Cl 0.202 0.000 0.595
Cl 0.133 0.349 0.402
Cl 0.952 0.001 0.025
Cl 0.103 0.499 0.798
Cl 0.602 0.500 0.799
Cl 0.955 0.493 0.180
Cl 0.449 0.506 0.180
Cl 0.531 0.309 0.620
Cl 0.481 0.652 0.401
Cl 0.344 0.331 0.982
Cl 0.412 0.843 0.819
Cl 0.931 0.845 0.817
Cl 0.234 0.827 0.191
Cl 0.735 0.807 0.188
Cl 0.847 0.690 0.620
Cl 0.786 0.998 0.376
Cl 0.683 0.667 0.982
Cs has 7 to 12 Cl at 3.32–3.96 Å; Hg has 4 to 6 Cl at 2.37–2.87 Å.

The lowest states of the two searches for CsSr2Cl5, in the potential:
group    atoms  Å³/atom  meV/atom
P21/c       32    28.69       0.0
P21/c       32    28.85       7.6
Pnma        32    30.66      19.4
P1          32    28.67      19.9
P1          32    28.67      19.9
P212121     32    28.17      22.9
Immm         8    30.42      24.6
Immm         8    30.42      24.6
Pmc21       32    28.76      25.6
Pmc21       32    28.75      25.6
P1          32    28.98      26.7
Pna21       32    28.24      27.4

The lowest of them:
P21/c; a 9.127, b 7.933, c 12.679, α 90.0, β 90.3, γ 90.0
Cs 4e 0.490 0.061 0.166
Sr 4e 0.244 0.565 0.006
Sr 4e 0.999 0.027 0.177
Cl 4e 0.795 0.053 0.997
Cl 4e 0.217 0.687 0.785
Cl 4e 0.204 0.338 0.184
Cl 4e 0.961 0.662 0.100
Cl 4e 0.533 0.673 0.073
Cs has 9 Cl at 3.31–3.80 Å; Sr has 7 or 8 Cl at 2.90–3.10 Å.
